# Thermodynamic integration for S4: NaZn2AsSe

Its self-consistent runs, the preliminary ones and those for corrections included. Energies and band edges depend on the cutoff and k-points, and different programs and functionals share no zero
| Program | Functional | Cutoff (eV) | Cell | Å³/atom | k-points | Energy (eV) | Pressure (GPa) | Largest force (eV/Å) |
| --- | --- | --- | --- | --- | --- | --- | --- | --- |
| VASP | r2scan+rvv10 | 600 | Na2Zn4As2Se2 | 21.062 | 19 | −104.30526 | −0.015 | 0.0384 |
| VASP | r2scan+rvv10 | 600 | Na4Zn8As4Se4 | 22.217 | 10 | −206.98944 | −0.882 | 2.3683 |
| VASP | r2scan+rvv10 | 600 | Na4Zn8As4Se4 | 22.661 | 10 | −202.42702 | −0.283 | 1.6274 |
| VASP | r2scan+rvv10 | 600 | Na4Zn8As4Se4 | 22.363 | 10 | −204.64653 | −0.316 | 1.4240 |
| VASP | r2scan+rvv10 | 600 | Na4Zn8As4Se4 | 23.507 | 10 | −202.17266 | −0.871 | 2.2597 |
| VASP | r2scan+rvv10 | 600 | Na4Zn8As4Se4 | 24.166 | 10 | −204.13482 | −2.558 | 2.6075 |
| VASP | r2scan+rvv10 | 600 | Na4Zn8As4Se4 | 22.712 | 10 | −204.62825 | 0.765 | 2.5257 |
| VASP | r2scan+rvv10 | 600 | Na4Zn8As4Se4 | 24.421 | 10 | −202.56379 | −1.047 | 1.7744 |
| VASP | r2scan+rvv10 | 600 | Na4Zn8As4Se4 | 24.492 | 10 | −200.67517 | −3.544 | 2.2253 |
| VASP | r2scan+rvv10 | 600 | Na4Zn8As4Se4 | 28.710 | 10 | −196.40822 | −3.056 | 2.3505 |
| VASP | r2scan+rvv10 | 600 | Na4Zn8As4Se4 | 21.585 | 10 | −207.74798 | 0.028 | 1.4249 |
| VASP | r2scan+rvv10 | 600 | Na4Zn8As4Se4 | 21.053 | 10 | −208.17210 | −0.326 | 0.7849 |
| VASP | r2scan+rvv10 | 600 | Na4Zn8As4Se4 | 22.456 | 10 | −206.30903 | −2.282 | 1.4288 |
| VASP | r2scan+rvv10 | 600 | Na4Zn8As4Se4 | 21.247 | 10 | −207.15562 | 1.924 | 1.2621 |
| VASP | r2scan+rvv10 | 600 | Na4Zn8As4Se4 | 23.756 | 10 | −203.23285 | −0.617 | 2.5989 |
| VASP | r2scan+rvv10 | 600 | Na4Zn8As4Se4 | 21.322 | 10 | −206.76218 | 0.991 | 1.8180 |
| VASP | r2scan+rvv10 | 600 | Na4Zn8As4Se4 | 21.205 | 10 | −207.79969 | −0.291 | 1.0629 |
| VASP | r2scan+rvv10 | 600 | Na4Zn8As4Se4 | 23.287 | 10 | −200.27625 | 1.042 | 3.5582 |
| VASP | r2scan+rvv10 | 600 | Na4Zn8As4Se4 | 23.444 | 10 | −198.76827 | −1.090 | 2.7987 |
